# A search for the whole electrode reaction for S514: SrCuHg3Au2I12

Its self-consistent runs, the preliminary ones and those for corrections included. Energies and band edges depend on the cutoff and k-points, and different programs and functionals share no zero
| Program | Functional | Cutoff (eV) | Cell | Å³/atom | k-points | Energy (eV) | Pressure (GPa) | Largest force (eV/Å) |
| --- | --- | --- | --- | --- | --- | --- | --- | --- |
| VASP | r2scan+rvv10 (spin) | 500 | Au8I24 | 41.579 | 4 | −980.56794 |  | 0.1310 |
| VASP | r2scan+rvv10 | 600 | Au8I24 | 37.259 | 4 | −981.29786 | 0.022 | 0.0123 |
| VASP | r2scan+rvv10 | 600 | Au8I24 | 37.324 | 5 | −981.30516 | 0.012 | 0.0045 |
| VASP | r2scan+rvv10 | 600 | Au8I24 | 37.324 | 16 | −981.28578 | −0.012 | 0.0216 |
| VASP | r2scan+rvv10 | 600 | Au8I24 | 37.324 | 11 | −981.28675 | 0.067 | 0.0208 |
| VASP | r2scan+rvv10 (spin) | 500 | Au4I4 | 33.309 | 6 | −295.33720 |  | 0.1507 |
| VASP | r2scan+rvv10 | 600 | Au4I4 | 32.507 | 6 | −295.34032 | 0.026 | 0.0066 |
| VASP | r2scan+rvv10 | 600 | Au4I4 | 32.507 | 18 | −295.38504 | −0.119 | 0.0172 |
| VASP | r2scan+rvv10 (spin) | 500 | Cu3I4 | 29.843 | 4 | −130.52429 |  | 0.0013 |
| VASP | r2scan+rvv10 | 600 | Cu3I4 | 29.058 | 8 | −130.57113 | −0.020 | 0.0065 |
| VASP | r2scan+rvv10 (spin) | 500 | Cu3I4 | 29.058 | 10 | −130.52434 |  | 0.0029 |
| VASP | r2scan+rvv10 | 500 | Cu3I4 | 29.058 | 10 | −130.52428 |  | 0.0025 |
| VASP | r2scan+rvv10 (spin) | 500 | Cu3I4 | 29.058 | 18 | −130.52384 |  | 0.0033 |
| VASP | r2scan+rvv10 (spin) | 500 | Cu6I8 | 29.058 | 13 | −261.07778 |  | 0.0092 |
| VASP | r2scan+rvv10 | 500 | Cu3I4 | 29.058 | 14 | −130.53471 |  | 0.0089 |
| VASP | r2scan+rvv10 | 600 | Cu3I4 | 29.058 | 19 | −130.52754 | 0.071 | 0.0033 |
| VASP | r2scan+rvv10 (spin) | 500 | Hg2I4 | 42.155 | 9 | −196.68224 |  | 0.0675 |
| VASP | r2scan+rvv10 | 600 | Hg2I4 | 40.215 | 7 | −196.70059 | 0.029 | 0.0089 |
| VASP | r2scan+rvv10 | 600 | Hg2I4 | 40.231 | 7 | −196.70063 | 0.001 | 0.0014 |
| VASP | r2scan+rvv10 | 600 | Hg2I4 | 40.231 | 26 | −196.73687 | −0.087 | 0.0207 |
| VASP | r2scan+rvv10 (spin) | 500 | Sr4I8 | 43.413 | 6 | −296.23889 |  | 0.0494 |
| VASP | r2scan+rvv10 | 600 | Sr4I8 | 42.576 | 5 | −296.23438 | −0.005 | 0.0043 |
| VASP | r2scan+rvv10 | 600 | Sr4I8 | 42.576 | 15 | −296.26948 | −0.051 | 0.0083 |
| VASP | r2scan+rvv10 (spin) | 500 | Li3Au1 | 15.498 | 8 | −63.04954 |  | 0.0000 |
| VASP | r2scan+rvv10 | 600 | Li3Au1 | 15.122 | 10 | −63.08870 | 0.014 | 0.0000 |
| VASP | r2scan+rvv10 | 600 | Li3Au1 | 15.122 | 72 | −63.06380 | −0.080 | 0.0000 |
| VASP | r2scan+rvv10 (spin) | 500 | Cu7Li1 | 11.500 | 26 | −77.95691 |  | 0.1118 |
| VASP | r2scan+rvv10 | 600 | Cu7Li1 | 11.353 | 50 | −77.89188 | 0.093 | 0.0103 |
| VASP | r2scan+rvv10 (spin) | 500 | Cu7Li1 | 11.353 | 146 | −77.91966 |  | 0.0197 |
| VASP | r2scan+rvv10 | 500 | Cu7Li1 | 11.353 | 146 | −77.91966 |  | 0.0212 |
| VASP | r2scan+rvv10 | 600 | Cu7Li1 | 11.353 | 272 | −77.86855 | −0.115 | 0.0181 |
| VASP | r2scan+rvv10 (spin) | 500 | Li3Hg1 | 17.050 | 12 | −61.99606 |  | 0.0000 |
| VASP | r2scan+rvv10 | 600 | Li3Hg1 | 17.019 | 18 | −61.98620 | 0.031 | 0.0000 |
| VASP | r2scan+rvv10 | 600 | Li3Hg1 | 17.032 | 18 | −61.98630 | 0.006 | 0.0000 |
| VASP | r2scan+rvv10 | 600 | Li3Hg1 | 17.032 | 163 | −61.97760 | −0.168 | 0.0000 |
| VASP | r2scan+rvv10 (spin) | 500 | Li1I1 | 26.575 | 10 | −31.13830 |  | 0.0000 |
| VASP | r2scan+rvv10 | 600 | Li1I1 | 26.802 | 8 | −31.13117 | −0.007 | 0.0000 |
| VASP | r2scan+rvv10 | 600 | Li1I1 | 26.802 | 20 | −31.14551 | −0.154 | 0.0000 |
| VASP | r2scan+rvv10 (spin) | 500 | Cu1 | 11.454 | 20 | −10.59247 |  | 0.0000 |
| VASP | r2scan+rvv10 | 600 | Cu1 | 11.268 | 72 | −10.54407 | −0.086 | 0.0000 |
| VASP | r2scan+rvv10 (spin) | 500 | Cu1 | 11.268 | 120 | −10.55269 |  | 0.0000 |
| VASP | r2scan+rvv10 | 500 | Cu1 | 11.268 | 120 | −10.55269 |  | 0.0000 |
| VASP | r2scan+rvv10 | 600 | Cu1 | 11.268 | 286 | −10.54507 | 0.047 | 0.0000 |
| VASP | r2scan+rvv10 (spin) | 500 | Au4Li8 | 15.184 | 12 | −235.22812 |  | 0.0516 |
| VASP | r2scan+rvv10 | 600 | Au4Li8 | 14.967 | 16 | −235.32774 | −0.002 | 0.0177 |
| VASP | r2scan+rvv10 (spin) | 500 | Au4Li8 | 14.967 | 36 | −235.15773 |  | 0.0253 |
| VASP | r2scan+rvv10 | 500 | Au4Li8 | 14.967 | 36 | −235.15773 |  | 0.0251 |
| VASP | r2scan+rvv10 | 600 | Au4Li8 | 14.967 | 54 | −235.21180 | −0.124 | 0.0267 |
| VASP | r2scan+rvv10 (spin) | 500 | Hg2Li4 | 17.205 | 18 | −115.52714 |  | 0.0634 |
| VASP | r2scan+rvv10 | 600 | Hg2Li4 | 17.057 | 22 | −115.54976 | −0.008 | 0.0171 |
| VASP | r2scan+rvv10 (spin) | 500 | Hg2Li4 | 17.057 | 50 | −115.52655 |  | 0.0077 |
| VASP | r2scan+rvv10 | 500 | Hg2Li4 | 17.057 | 50 | −115.52655 |  | 0.0080 |
| VASP | r2scan+rvv10 | 600 | Hg2Li4 | 17.057 | 92 | −115.57102 | −0.186 | 0.0318 |

Further known sources of error: forms, sites, paths or phases that the search missed.
